# Inelastic neutron scattering: V2Fe5Te2S8, polymorph S693

The nominal charges in V2Fe5Te2S8 are V +5, Fe +2, Te -2 and S -2.

Inelastic neutron scattering of polymorph S693: peaks of a powder's coherent one-phonon spectrum at 20 K, from the learned potential's phonons, averaged over Q from 2 to 10 1/Å
A peak is a bin, 0.54 meV wide, that stands over three combined standard errors above the dip between it and any higher one. The search starts after the first bin that lies wholly above 0.1 THz, and at most the ten highest are listed.
| Energy (meV) | THz | S (fm² per meV and atom) | Standard error of S over ten batches of directions |
| --- | --- | --- | --- |
| 3.5 | 0.85 | 0.0915 | ±0.0030 |
| 6.2 | 1.51 | 0.1002 | ±0.0064 |
| 10.6 | 2.56 | 0.2677 | ±0.0057 |
| 12.8 | 3.09 | 0.2544 | ±0.0074 |
| 16.0 | 3.87 | 0.2438 | ±0.0067 |
| 19.8 | 4.79 | 0.1240 | ±0.0042 |
| 29.6 | 7.16 | 0.0278 | ±0.0013 |
| 31.2 | 7.55 | 0.0281 | ±0.0007 |
| 33.9 | 8.21 | 0.0273 | ±0.0007 |
| 35.6 | 8.60 | 0.0292 | ±0.0007 |

Limits and warnings
The bars cover the sampling alone. Incoherent scattering, absorption, scattering by several phonons and the modes' widths are left out, as is which Q and E an instrument can reach.
For these phonons DFT's structure of S693 was relaxed afresh in the learned potential, which changed it by −1.0% in volume and up to 1.01 Å in an atom's place. The phonons are those of the result, which can differ from the search's structure too.
With the force constants interpolated between the supercell's own wave vectors, S693 has imaginary modes down to 1.57i THz, which are left out of any sum that meets them. At q = (−1/4, 1/4, 0) in the conventional cell's reciprocal axes, interpolation gives 1.44i THz, and a supercell that holds that wave vector gives 1.86i THz. So the structure may distort when cold, and values that hang on the lowest modes are unsure.
In S693 44% of the rms force at 600 K isn't harmonic, so its values at that temperature and above are rough.
No separate long-range electric term is added to the phonons, so the splitting of longitudinal from transverse optical modes is missing at Γ and rough near it.
The potential has no spins, and magnetic scattering is left out.

Wall time and hardware
The phonons, the pair distributions and the neutron spectra together, in the learned potential, for S693 (34 atoms in the cell): 44 s on one H100 and 20 CPU cores, both shared with up to five other calculations.


Relaxed in the learned potential, S693 has the same structure as S604 and S651, with no atom over 0.01 Å from its counterpart. So
  these values are that one structure's, and can't tell those polymorphs apart.